# The filling of voids for F1-1: Hf8GaMo4

Its self-consistent runs, the preliminary ones and those for corrections included. Energies and band edges depend on the cutoff and k-points, and different programs and functionals share no zero
| Program | Functional | Cutoff (eV) | Cell | Å³/atom | k-points | Energy (eV) | Pressure (GPa) | Largest force (eV/Å) |
| --- | --- | --- | --- | --- | --- | --- | --- | --- |
| VASP | r2scan+rvv10 (spin) | 500 | Hf16Mo8Ga2 | 19.594 | 7 | −998.52460 |  | 0.0815 |
| VASP | r2scan+rvv10 | 600 | Hf16Mo8Ga2 | 19.581 | 7 | −998.68158 | 0.005 | 0.0176 |
| VASP | r2scan+rvv10 (spin) | 500 | Hf16Mo8Ga2H4 | 17.146 | 7 | −1015.20845 |  | 0.3363 |
| VASP | r2scan+rvv10 | 600 | Hf16Mo8Ga2H4 | 17.172 | 7 | −1015.44703 | 0.001 | 0.0146 |
| VASP | r2scan+rvv10 (spin) | 500 | Hf16Mo8Ga2H2 | 18.255 | 7 | −1006.86472 |  | 0.2829 |
| VASP | r2scan+rvv10 | 600 | Hf16Mo8Ga2H2 | 18.266 | 7 | −1007.05063 | 0.018 | 0.0354 |
| VASP | r2scan+rvv10 (spin) | 500 | Hf16Mo8Ga2H4 | 17.172 | 7 | −1015.28943 |  | 0.0136 |
| VASP | r2scan+rvv10 | 600 | Hf16Mo8Ga2H4 | 17.187 | 14 | −1015.42620 | 0.001 | 0.0114 |
| VASP | r2scan+rvv10 (spin) | 500 | Hf16Mo8Ga2H4 | 17.187 | 18 | −1015.30302 |  | 0.0592 |
| VASP | r2scan+rvv10 | 500 | Hf16Mo8Ga2H4 | 17.187 | 18 | −1015.30300 |  | 0.0596 |
| VASP | r2scan+rvv10 | 600 | Hf16Mo8Ga2H4 | 17.187 | 24 | −1015.42658 | −0.046 | 0.0270 |
| VASP | r2scan+rvv10 (spin) | 500 | Hf2H2 | 12.379 | 18 | −103.66722 |  | 0.0000 |
| VASP | r2scan+rvv10 | 600 | Hf2H2 | 12.187 | 24 | −103.67423 | 0.265 | 0.0000 |
| VASP | r2scan+rvv10 (spin) | 500 | Hf2H2 | 12.187 | 60 | −103.67158 |  | 0.0000 |
| VASP | r2scan+rvv10 | 500 | Hf2H2 | 12.187 | 60 | −103.67158 |  | 0.0000 |
| VASP | r2scan+rvv10 | 600 | Hf2H2 | 12.187 | 220 | −103.69271 | 0.494 | 0.0000 |
| VASP | r2scan+rvv10 | 600 | Hf2H2 | 12.255 | 220 | −103.69930 | −0.158 | 0.0000 |
| VASP | r2scan+rvv10 (spin) | 500 | Hf2Mo4 | 17.834 | 8 | −202.64188 |  | 0.0000 |
| VASP | r2scan+rvv10 | 600 | Hf2Mo4 | 17.786 | 8 | −202.68257 | 0.049 | 0.0000 |
| VASP | r2scan+rvv10 (spin) | 500 | Hf2Mo4 | 17.786 | 16 | −202.53816 |  | 0.0000 |
| VASP | r2scan+rvv10 | 500 | Hf2Mo4 | 17.786 | 16 | −202.53817 |  | 0.0000 |
| VASP | r2scan+rvv10 | 600 | Hf2Mo4 | 17.786 | 22 | −202.56406 | −0.095 | 0.0000 |
| VASP | r2scan+rvv10 (spin) | 500 | Hf4Ga2H2 | 14.983 | 9 | −223.90782 |  | 0.0102 |
| VASP | r2scan+rvv10 | 600 | Hf4Ga2H2 | 14.852 | 13 | −223.95107 | 0.017 | 0.0048 |
| VASP | r2scan+rvv10 (spin) | 500 | Hf4Ga2H2 | 14.852 | 27 | −223.95925 |  | 0.0209 |
| VASP | r2scan+rvv10 | 500 | Hf4Ga2H2 | 14.852 | 27 | −223.95926 |  | 0.0213 |
| VASP | r2scan+rvv10 | 600 | Hf4Ga2H2 | 14.852 | 46 | −223.97186 | 0.087 | 0.0003 |
| VASP | r2scan+rvv10 | 600 | Hf4Ga2H2 | 14.864 | 46 | −223.97759 | −0.042 | 0.0119 |
| VASP | r2scan+rvv10 | 600 | Hf16Mo8Ga2H4 | 17.187 | 24 | −1015.42660 | −0.058 | 0.0263 |
